# Phonons of Re24Mo5 in DFT: BaReMo5

Calculated with VASP (r²SCAN+rVV10) and phonopy.

## The displacements

| Run | Atom | Displacement (Å) | Energy above the undisplaced cell (meV) | Restoring force over displacement (eV/Å²) | Electronic steps |
| --- | --- | --- | --- | --- | --- |
| 1 | Mo 1 | 0.0000 0.0000 0.0200 | 1.57 | 7.723 | 19 |
| 2 | Mo 3 | 0.0000 0.0000 0.0200 | 1.08 | 9.605 | 20 |
| 3 | Re 11 | 0.0000 0.0000 0.0200 | 2.26 | 12.623 | 35 |
| 4 | Re 11 | 0.0000 0.0200 0.0000 | 3.57 | 15.273 | 31 |
| 5 | Re 35 | 0.0000 0.0000 0.0200 | 3.63 | 17.353 | 77 |
| 6 | Re 35 | 0.0000 0.0200 0.0000 | 3.97 | 19.277 | 44 |
| 7 | Mo 3 | 0.0000 0.0000 −0.0200 | 2.84 | 9.806 | 22 |
| 8 | Re 11 | 0.0000 0.0000 −0.0200 | 2.87 | 12.706 | 40 |
| 9 | Re 11 | 0.0000 −0.0200 0.0000 | 2.66 | 15.793 | 41 |
| 10 | Re 35 | 0.0000 0.0000 −0.0200 | 3.37 | 17.456 | 39 |
| 11 | Re 35 | 0.0000 −0.0200 0.0000 | 3.77 | 19.042 | 50 |
| 12 | Mo 1 | 0.0000 0.0000 −0.0200 | 1.57 | 7.834 | 20 |

## The run that the report quotes

```
DAV:  38    -0.285369527327E+04    0.21175E-04   -0.30988E-05 12296   0.140E-02    0.239E-01
DAV:  39    -0.285369526766E+04    0.56043E-05   -0.60225E-06  7720   0.714E-03    0.200E-01
DAV:  40    -0.285369525592E+04    0.11744E-04   -0.11807E-05 10376   0.934E-03    0.104E-01
DAV:  41    -0.285369525054E+04    0.53800E-05   -0.58264E-06  7568   0.663E-03    0.796E-02
DAV:  42    -0.285369524600E+04    0.45391E-05   -0.13754E-06  6064   0.549E-03    0.594E-02
DAV:  43    -0.285369524866E+04   -0.26605E-05   -0.66093E-07  5992   0.344E-03    0.621E-02
DAV:  44    -0.285369524717E+04    0.14909E-05   -0.90322E-07  5656   0.282E-03
   1 F= -.28536952E+04 E0= -.28535895E+04  d E =-.211515E+00
```

```
  FREE ENERGIE OF THE ION-ELECTRON SYSTEM (eV)
  ---------------------------------------------------
  free  energy   TOTEN  =     -2853.69524717 eV

  energy  without entropy=    -2853.48373208  energy(sigma->0) =    -2853.58948963
 POSITION                                       TOTAL-FORCE (eV/Angst)
 -----------------------------------------------------------------------------------
      0.00000      0.00000      0.00000         0.010835      0.023630      0.010835
     -4.77864      4.77864      4.77864         0.000209      0.001351      0.000209
     -6.49935      3.05793      3.05793         0.050246      0.031761      0.050246
     -1.72071      7.83657      7.83657         0.041407      0.042024      0.041407
     -7.83657      1.72071      7.83657        -0.045958     -0.042879      0.060034
     -3.05793      6.49935      3.05793        -0.041026     -0.041762      0.041274
     -1.72071      1.72071      1.72071         0.060034     -0.042879     -0.045958
     -6.49935      6.49935      6.49935         0.041274     -0.041762     -0.041026
     -7.83657      7.83657      1.72071        -0.040632      0.064142     -0.040632
     -3.05793      3.05793      6.49935        -0.041291      0.042647     -0.041291
     -6.13084      0.41299      3.42644         0.012182     -0.027878      0.012182
     -1.35220      5.19163      8.20508         0.004469     -0.022603      0.004469
     -8.20508      4.36565      8.20508         0.002111      0.056172     -0.025843
     -3.42644      9.14429      3.42644        -0.009448      0.030351      0.008118
     -1.35220      4.36565      1.35220        -0.025843      0.056172      0.002111
     -6.13084      9.14429      6.13084         0.008118      0.030351     -0.009448
     -8.20508      8.20508      4.36565        -0.009762      0.013104      0.025767
     -3.42644      3.42644      9.14429        -0.007680      0.009261      0.031305
     -8.20508      1.35220      5.19163        -0.011782     -0.011118     -0.034449
     -3.42644      6.13084      0.41299        -0.013437     -0.009306     -0.029215
     -4.36565      1.35220      1.35220        -0.034449     -0.011118     -0.011782
     -9.14429      6.13084      6.13084        -0.029215     -0.009306     -0.013437
     -5.19163      8.20508      1.35220         0.025767      0.013104     -0.009762
     -0.41299      3.42644      6.13084         0.031305      0.009261     -0.007680
     -5.19163      1.35220      8.20508         0.031913     -0.008412      0.003384
     -0.41299      6.13084      3.42644         0.030666     -0.005923      0.007727
     -1.35220      1.35220      4.36565         0.003384     -0.008412      0.031913
     -6.13084      6.13084      9.14429         0.007727     -0.005923      0.030666
     -6.13084      3.42644      0.41299         0.041299      0.012040     -0.033049
     -1.35220      8.20508      5.19163         0.007712      0.009250     -0.026797
     -9.14429      3.42644      3.42644        -0.033049      0.012040      0.041299
     -4.36565      8.20508      8.20508        -0.026797      0.009250      0.007712
     -8.20508      5.19163      1.35220         0.017574      0.095362      0.017574
     -3.42644      0.41299      6.13084        -0.010638     -0.030360     -0.010638
     -8.68613      2.74081      0.87115        -0.004691     -0.397354     -0.004691
     -3.90749      7.49945      5.64979        -0.010886     -0.011746     -0.010886
     -0.87115      6.83647      0.87115         0.006770      0.018154     -0.012304
     -5.64979      2.05783      5.64979         0.013069      0.011802     -0.011887
     -8.68613      6.83647      8.68613        -0.012304      0.018154      0.006770
     -3.90749      2.05783      3.90749        -0.011887      0.011802      0.013069
     -0.87115      0.87115      6.83647         0.010949     -0.014733      0.009807
     -5.64979      5.64979      2.05783         0.014751     -0.006194      0.014861
     -5.64979      3.90749      7.49945         0.011043      0.010507     -0.014772
     -0.87115      8.68613      2.72081         0.016932      0.013278     -0.010165
     -2.05783      3.90749      3.90749        -0.014772      0.010507      0.011043
     -6.83647      8.68613      8.68613        -0.010165      0.013278      0.016932
     -2.72081      0.87115      8.68613         0.009807     -0.014733      0.010949
     -7.49945      5.64979      3.90749         0.014861     -0.006194      0.014751
     -2.72081      8.68613      0.87115         0.016893      0.012461     -0.011357
     -7.49945      3.90749      5.64979         0.009235      0.005452     -0.015940
     -8.68613      8.68613      6.83647        -0.011357      0.012461      0.016893
     -3.90749      3.90749      2.05783        -0.015940      0.005452      0.009235
     -8.68613      0.87115      2.72081         0.003225      0.050736     -0.092093
     -3.90749      5.64979      7.49945        -0.011254     -0.010341     -0.009916
     -6.83647      0.87115      0.87115        -0.092093      0.050736      0.003225
     -2.05783      5.64979      5.64979        -0.009916     -0.010341     -0.011254
     -5.64979      7.49945      3.90749         0.014056     -0.012315      0.014056
     -0.87115      2.72081      8.68613         0.016447     -0.002458      0.016447
 -----------------------------------------------------------------------------------
    total drift:                                0.000436     -0.000595      0.000436
```

## Frequencies at the wave vectors that the supercell holds, in THz

(0.500, 0.500, 0.500): 1.83 1.83 1.83 1.87 1.87 1.87 2.06 2.06 2.06 2.18 2.18 2.18 2.20 2.20 2.60 2.60 2.60 3.09 3.09 3.09 3.15 3.15 3.15 3.26 3.29 3.54 3.54 3.56 3.56 3.56 3.66 3.66 3.66 3.87 3.87 3.92 3.92 3.92 4.12 4.12 4.12 4.26 4.26 4.26 4.38 4.54 4.54 4.55 4.55 4.55 4.62 4.62 4.62 4.71 4.71 4.71 5.07 5.07 5.07 5.19 5.19 5.32 5.63 5.74 5.74 5.74 5.87 5.87 5.87 5.98 5.98 6.12 6.12 6.12 6.31 6.31 6.31 6.47 6.47 6.48 6.48 6.48 6.50 6.68 6.68 6.68 7.30
